# Excerpts of the DFT runs: K4TaNbVSbO12

Calculated with VASP (r²SCAN+rVV10).

The nominal charges in K4TaNbVSbO12 are K +1, Ta +5, Nb +5, V +5, Sb +5 and O -2.

VASP, the last line of OSZICAR for every state that had DFT:
polymorph S14, state S10, 60 atoms: 1 F= -.81132630E+03 E0= -.81132630E+03  d E =-.451315E-49
    E0 / atoms = -811.32630 / 60 = -13.52210 eV
polymorph S14, state S14, 60 atoms: 1 F= -.81132403E+03 E0= -.81132403E+03  d E =-.496288E-49
    E0 / atoms = -811.32403 / 60 = -13.52207 eV
polymorph S14, state S39, 60 atoms: 1 F= -.81131985E+03 E0= -.81131985E+03  d E =-.681175E-38
    E0 / atoms = -811.31985 / 60 = -13.52200 eV
polymorph S14, state S1, 40 atoms: 1 F= -.54084303E+03 E0= -.54084303E+03  d E =-.318962E-37
    E0 / atoms = -540.84303 / 40 = -13.52108 eV
polymorph F2, state F2-1, 40 atoms: 1 F= -.54006945E+03 E0= -.54006945E+03  d E =-.247672E-72
    E0 / atoms = -540.06945 / 40 = -13.50174 eV
polymorph S723, state S723, 40 atoms: 1 F= -.54001627E+03 E0= -.54001627E+03  d E =-.359604E-49
    E0 / atoms = -540.01627 / 40 = -13.50041 eV
polymorph F2, state F2-8, 40 atoms: 1 F= -.54001287E+03 E0= -.54001287E+03  d E =-.225720E-58
    E0 / atoms = -540.01287 / 40 = -13.50032 eV
polymorph F2, state F2-26, 40 atoms: 1 F= -.53997445E+03 E0= -.53997445E+03  d E =-.422253E-58
    E0 / atoms = -539.97445 / 40 = -13.49936 eV
polymorph S14, state F1-SQS, 40 atoms: 1 F= -.53992433E+03 E0= -.53992433E+03  d E =-.199191E-11
    E0 / atoms = -539.92433 / 40 = -13.49811 eV
polymorph F2, state F2-53, 40 atoms: 1 F= -.53992332E+03 E0= -.53992332E+03  d E =-.551882E-48
    E0 / atoms = -539.92332 / 40 = -13.49808 eV
polymorph F3, state F3-1, 60 atoms: 1 F= -.80983256E+03 E0= -.80983256E+03  d E =-.486536E-38
    E0 / atoms = -809.83256 / 60 = -13.49721 eV
polymorph F3, state F3-19, 60 atoms: 1 F= -.80974943E+03 E0= -.80974943E+03  d E =-.259581E-28
    E0 / atoms = -809.74943 / 60 = -13.49582 eV
polymorph F3, state F3-98, 60 atoms: 1 F= -.80964342E+03 E0= -.80964342E+03  d E =-.206650E-57
    E0 / atoms = -809.64342 / 60 = -13.49406 eV
polymorph F3, state F3-273, 60 atoms: 1 F= -.80944935E+03 E0= -.80944935E+03  d E =-.433028E-52
    E0 / atoms = -809.44935 / 60 = -13.49082 eV
polymorph S1607, state S1607, 40 atoms: 1 F= -.53962990E+03 E0= -.53962990E+03  d E =-.271155E-15
    E0 / atoms = -539.62990 / 40 = -13.49075 eV
polymorph S1735, state S1735, 20 atoms: 1 F= -.26960456E+03 E0= -.26960456E+03  d E =-.340287E-19
    E0 / atoms = -269.60456 / 20 = -13.48023 eV
The same for the competing phases that are in no reaction up to 1200 K:
K4O7V2, 26 atoms: 1 F= -.27436267E+03 E0= -.27436267E+03  d E =-.301075E-16
    E0 / atoms = -274.36267 / 26 = -10.55241 eV
K3O14Sb5, 88 atoms: 1 F= -.10795498E+04 E0= -.10795498E+04  d E =-.272436E-16
    E0 / atoms = -1079.54980 / 88 = -12.26761 eV
O6Sb4 (a lone molecule), 10 atoms: 1 F= -.14789899E+03 E0= -.14789899E+03  d E =-.331894E-25
    E0 / atoms = -147.89899 / 10 = -14.78990 eV
O2 (a lone molecule), 2 atoms: 1 F= -.11518314E+02 E0= -.11518314E+02  d E =-.718967E-29  mag=     2.0000
    E0 / atoms = -11.51831 / 2 = -5.75916 eV

VASP's OSZICAR for state S39:
       N       E                     dE             d eps       ncg     rms          rms(c)
DAV:   1    -0.812048359906E+03   -0.81205E+03   -0.15013E+01 18112   0.222E+01    0.671E+01
DAV:   2    -0.811694478127E+03    0.35388E+00   -0.23174E+00 18696   0.189E+01    0.408E+01
DAV:   3    -0.817607521401E+03   -0.59130E+01   -0.76097E+00 18592   0.453E+01    0.173E+01
DAV:   4    -0.811400720896E+03    0.62068E+01   -0.28756E+00 18664   0.220E+01    0.557E+00
DAV:   5    -0.811321203716E+03    0.79517E-01   -0.10971E+00 19360   0.713E+00    0.475E+00
DAV:   6    -0.811318492260E+03    0.27115E-02   -0.19260E-01 19592   0.358E+00    0.440E+00
DAV:   7    -0.811327270898E+03   -0.87786E-02   -0.21594E-02 19008   0.177E+00    0.336E+00
DAV:   8    -0.811332423715E+03   -0.51528E-02   -0.33871E-02 17080   0.283E+00    0.210E+00
DAV:   9    -0.811319829978E+03    0.12594E-01   -0.13898E-02 17144   0.206E+00    0.424E-01
DAV:  10    -0.811319979032E+03   -0.14905E-03   -0.66888E-03 16808   0.412E-01    0.185E-01
DAV:  11    -0.811319952061E+03    0.26971E-04   -0.10557E-03 15872   0.231E-01    0.154E-01
DAV:  12    -0.811320011446E+03   -0.59385E-04   -0.21434E-04 13216   0.143E-01    0.137E-01
DAV:  13    -0.811319848446E+03    0.16300E-03   -0.27905E-04 13728   0.180E-01    0.102E-01
DAV:  14    -0.811319850788E+03   -0.23413E-05   -0.16877E-04 13304   0.980E-02
   1 F= -.81131985E+03 E0= -.81131985E+03  d E =-.681175E-38

VASP's OUTCAR for state S39, positions and forces, with the atoms in the order O O O O O O O O O O O O O O O O O O O O O O O O O O O O O O O O O O O O K K K K K K K K K K K K V V V Nb Nb Nb Sb Sb Sb Ta Ta Ta:
 POSITION                                       TOTAL-FORCE (eV/Angst)
 -----------------------------------------------------------------------------------
     -5.64447      0.00000    -15.50487        -0.003775     -0.000000      0.000797
     -7.05855     -1.41272    -13.51788         0.007749      0.004816      0.000189
     -7.05855      1.41272    -13.51788         0.007749     -0.004816      0.000189
     -0.06460     -0.00000    -11.52756        -0.000442     -0.000000      0.003216
     -7.09765     -1.49272     -9.70801        -0.000461      0.001392      0.000811
     -7.09765      1.49272     -9.70801        -0.000461     -0.001392      0.000811
     -0.02471     -0.00000     -7.88499        -0.001771     -0.000000      0.003155
     -4.22967     -4.21364     -5.88177        -0.005767     -0.004296      0.001308
     -4.22967     -1.40344     -5.88177        -0.005767      0.004296      0.001308
     -5.65446     -0.00000     -3.90288        -0.003766     -0.000000     -0.003693
     -4.23674      1.40067     -1.91878         0.008304      0.006181      0.000569
     -4.23674     -1.40067     -1.91878         0.008304     -0.006181      0.000569
     -2.82216     -2.80854    -15.50770        -0.003371     -0.000000      0.002259
     -4.22626     -4.21445    -13.52159        -0.001178     -0.000903      0.000443
     -4.22626     -1.40263    -13.52159        -0.001178      0.000903      0.000443
     -5.68042     -0.00000    -11.54371        -0.000317     -0.000000     -0.000675
     -4.28882      1.31007     -9.70384        -0.000055      0.001970     -0.000355
     -4.28882     -1.31007     -9.70384        -0.000055     -0.001970     -0.000355
     -5.69078      0.00000     -7.86094        -0.000365     -0.000000      0.000627
     -1.40672     -1.41049     -5.89396         0.007082      0.004732     -0.000349
     -1.40672     -4.20658     -5.89396         0.007082     -0.004732     -0.000349
     -2.81698     -2.80854     -3.90719        -0.005532     -0.000000      0.006223
     -1.40830     -1.40312     -1.91507        -0.001204     -0.000973      0.000931
     -1.40830     -4.21396     -1.91507        -0.001204      0.000973      0.000931
     -0.00381      0.00000    -15.49975        -0.005959      0.000000     -0.005423
     -1.40675     -1.40599    -13.52233        -0.005944     -0.003750     -0.000567
     -1.40675     -4.21109    -13.52233        -0.005944      0.003750     -0.000567
     -2.86218     -2.80854    -11.52511        -0.000774     -0.000000      0.000995
     -1.45308     -1.49705     -9.69674        -0.000023      0.001929     -0.000036
     -1.45308     -4.12003     -9.69674        -0.000023     -0.001929     -0.000036
     -2.89438     -2.80854     -7.87823         0.000665     -0.000000      0.000099
     -7.05426     -1.40980     -5.88267        -0.000039     -0.000001      0.000500
     -7.05426      1.40980     -5.88267        -0.000039      0.000001      0.000500
     -0.00162     -0.00000     -3.89511        -0.003637     -0.000000     -0.001353
     -7.05940     -1.40189     -1.91678        -0.006016     -0.003386      0.000998
     -7.05940      1.40189     -1.91678        -0.006016      0.003386      0.000998
     -8.46789      0.00000    -15.50528        -0.000538     -0.000000      0.000044
     -2.75676      0.00000    -11.56195        -0.000057     -0.000000     -0.005493
     -2.74250     -0.00000     -7.84043        -0.000522     -0.000000      0.004181
     -2.81038      0.00000     -3.89601        -0.000142     -0.000000     -0.000264
     -5.64028     -2.80854    -15.50145        -0.000934     -0.000000     -0.001096
     -8.39447     -0.00000    -11.56606         0.009805      0.000000     -0.005961
     -8.39282     -0.00000     -7.83515         0.009248     -0.000000      0.004281
     -0.00158     -2.80854     -3.90322         0.001348     -0.000000      0.000638
     -2.82511     -0.00000    -15.51006        -0.000558     -0.000000      0.001111
     -5.57126     -2.80854    -11.57404         0.004742     -0.000000     -0.003767
     -5.58171     -2.80854     -7.83738         0.006036      0.000000      0.002588
     -5.64542     -2.80854     -3.89589        -0.001105     -0.000000      0.000343
     -8.13158     -2.80854     -9.71372        -0.006309     -0.000000     -0.005023
     -5.32157      0.00000     -9.69795        -0.004137     -0.000000     -0.000486
     -2.48630     -2.80854     -9.69127        -0.006764     -0.000000     -0.002351
     -5.64334      0.00000    -13.51738        -0.005864     -0.000000     -0.000029
     -2.82637     -2.80854     -1.91687        -0.004745     -0.000000     -0.008586
     -8.45998     -2.80854     -5.89111        -0.008454     -0.000000     -0.003443
     -8.46848     -2.80854    -13.51750         0.002137     -0.000000      0.013929
     -5.64957     -0.00000     -1.91698         0.002255     -0.000000      0.000067
     -2.81526     -2.80854     -5.88956         0.003135     -0.000000     -0.010691
     -5.62596      0.00000     -5.88301         0.006710      0.000000     -0.001256
     -2.80798     -2.80854    -13.50892         0.008404     -0.000000      0.005370
     -8.46500     -2.80854     -1.91004         0.010457      0.000000      0.000778
 -----------------------------------------------------------------------------------
    total drift:                                0.007283      0.000115      0.017001
